# Band alignment by G₀W₀ for F1-1: CsAlSnAs2

Its self-consistent runs, the preliminary ones and those for corrections included. Energies and band edges depend on the cutoff and k-points, and different programs and functionals share no zero. A gap that is reported also takes in k-points off these meshes
| Program | Functional | Cutoff (eV) | Cell | Å³/atom | k-points | Energy (eV) | Band edges on its mesh (eV) | Pressure (GPa) | Largest force (eV/Å) |
| --- | --- | --- | --- | --- | --- | --- | --- | --- | --- |
| Our DFT code | r2scan+rvv10 | 500 | Cs4Al4Sn4As8 | 30.432 | 9 | −87959.02618 | 6.9259 7.9231 | −0.066 | 0.0405 |
| Our DFT code | r2scan+rvv10 | 500 | Cs4Al4Sn4As8 | 30.432 | 20 | −87959.04476 | 6.9246 7.9220 | −0.070 | 0.0466 |
| Our DFT code | r2scan+rvv10 | 500 | Cs4Al4Sn4As8 | 30.432 | 20 | −87959.04400 | 6.9247 8.1092 |  |  |
| Our DFT code | r2scan+rvv10 | 500 | Cs12As24Al12Sn12 | 48.915 | 8 | −263872.51749 |  | −0.198 | 0.7531 |
| Our DFT code | r2scan+rvv10 | 500 | Cs4Al4Sn4As8 | 30.432 | 30 | −87959.03760 | 6.9253 7.9225 | −0.069 | 0.0443 |
| Our DFT code | r2scan+rvv10 | 500 | Cs12As24Al12Sn12 | 48.915 | 24 | −263872.54429 |  | −0.197 | 0.7325 |
| Our DFT code | r2scan+rvv10 | 500 | Cs4Al4Sn4As8 | 30.432 | 228 | −87959.04493 |  | −0.071 | 0.0471 |
| Our DFT code | r2scan+rvv10 | 500 | Cs8As16Al8Sn8 | 58.156 | 8 | −175914.23001 | 2.6228 3.1218 | 0.034 | 0.4479 |
| Our DFT code | r2scan+rvv10 | 500 | Cs8As16Al8Sn8 | 58.156 | 8 | −175914.25496 | 2.6213 3.1214 | 0.033 | 0.4503 |
| Our DFT code | r2scan+rvv10 | 500 | Al8Sn8As16Cs8 | 56.190 | 8 | −175909.52496 |  | −0.230 | 0.0065 |
| Our DFT code | r2scan+rvv10 | 500 | Al8Sn8As16Cs8 | 56.190 | 10 | −175909.58811 |  | −0.179 | 0.0143 |
| Our DFT code | r2scan+rvv10 | 500 | Al8Sn8As16Cs8 | 56.190 | 24 | −175909.59371 |  | −0.180 | 0.0146 |
| Our DFT code | r2scan+rvv10 | 500 | Cs12As24Al12Sn12 | 47.600 | 8 | −263872.16752 |  | −0.173 | 0.5786 |
| Our DFT code | r2scan+rvv10 | 500 | Cs12As24Al12Sn12 | 47.600 | 24 | −263872.18390 |  | −0.174 | 0.5643 |
| Our DFT code | r2scan+rvv10 | 500 | Al8As16Cs8Sn8 | 44.171 | 11 | −175915.02040 |  | −0.076 | 0.7421 |
| Our DFT code | r2scan+rvv10 | 500 | Cs4Al4Sn4As8 | 30.432 | 32 | −87959.03801 | 6.9251 8.0031 | −0.069 | 0.0438 |
| Our DFT code | r2scan+rvv10 | 500 | Al8As16Cs8Sn8 | 44.171 | 44 | −175915.04612 |  | −0.075 | 0.7523 |
| Our DFT code | r2scan+rvv10 | 500 | Cs4Al4Sn4As8 | 30.432 | 212 | −87959.04493 |  | −0.071 | 0.0471 |
| Our DFT code | r2scan+rvv10 | 500 | Cs12As24Al12Sn12 | 48.915 | 8 | −263873.36907 | 3.5118 4.0813 | 0.022 | 0.0968 |
| Our DFT code | r2scan+rvv10 | 500 | Cs12As24Al12Sn12 | 48.915 | 8 | −263873.40616 | 3.5105 4.0811 | 0.019 | 0.0968 |
| Our DFT code | r2scan+rvv10 | 500 | Cs4Al4Sn4As8 | 30.432 | 17 | −87959.04411 | 6.9248 7.9221 | −0.071 | 0.0478 |
| VASP | r2scan+rvv10 | 600 | Cs4Al4Sn4As8 | 30.432 | 17 | −354.39595 |  | −0.073 | 0.0300 |
